# Excerpts of the magnetic runs: Co3Mo5F26 (part 3 of 3)

These runs are our DFT code's, and start from VASP's structure. Unless another functional is named they are based on r²SCAN, with a Hubbard U where the polymorph has one.

The nominal charges in Co3Mo5F26 are Co +2, Mo +4 and F -1.

No Monte Carlo for polymorph F2, as the fit doesn't determine the couplings: it misses an order that is left out by over two fifths of the rms energy
range of the orders' energies, a spin, over k_B (K): 63.8

The lowest order after its own relaxation in r²SCAN+U+D4, polymorph F2. A supercell has its own k-mesh, so this energy doesn't compare with the primitive cell's
state         atoms  volume (Å³ an atom)  space group  E (eV)         gap (eV)  moments (μB)
lowest order  68     13.005               P1           -122574.65742  1.669     Co +2.65,-2.65,+2.65,-2.65,+2.65,-2.65 Mo |m| 1.07 to 1.16



Our DFT code, the lowest of the runs with spin–orbit coupling, polymorph F2. Fully relativistic potentials give this energy a zero of its own.
  R²SCAN+U gives a shell that isn't half full too little orbital moment, in an f shell by several times, so its orbital and total
  moments here are unreliable
Magnetization: |M| = 0.0000 μB,  M = (+0.0000, +0.0000, +0.0000) μB
E sigma→0 (E₀):  -122503.159126 eV
--- Hubbard shell moments (per corrected site; Tr N in electrons; μ in μ_B) ---
  shell 0 (Co): Tr N=7.1307  μ_S=(+1.8580, -1.3145, -1.6797)  μ_L=(+0.0650, -0.0496, -0.0499)  μ=(+1.9230, -1.3641, -1.7296)
  shell 1 (Co): Tr N=7.1244  μ_S=(-1.8635, +1.3182, +1.6848)  μ_L=(-0.0624, +0.0438, +0.0605)  μ=(-1.9259, +1.3620, +1.7453)
  shell 2 (Co): Tr N=7.1316  μ_S=(+1.8578, -1.3142, -1.6792)  μ_L=(+0.0611, -0.0489, -0.0480)  μ=(+1.9189, -1.3632, -1.7272)
  shell 3 (Mo): Tr N=3.7103  μ_S=(-1.1569, +0.8198, +1.0452)  μ_L=(+0.0616, -0.0583, -0.0162)  μ=(-1.0954, +0.7616, +1.0289)
  shell 4 (Mo): Tr N=3.6814  μ_S=(+1.1554, -0.8170, -1.0441)  μ_L=(-0.0777, +0.0376, +0.0162)  μ=(+1.0777, -0.7793, -1.0280)
  (the other shells' lines are left out)

Our DFT code, high-frequency dielectric tensor by linear response in HSE06, polymorph F2, and the hybrid's share of exact exchange
  2.685   -0.023   -0.000
 -0.023    2.683   -0.002
 -0.000   -0.002    2.539
3 / trace = 3 / 7.907 = 0.379

On the structure relaxed in r2SCAN+EpsX+D4, polymorph F2 (68 atoms, P1, 12.803 Å³ an atom). The gaps are between the points of a coarse k-mesh, and so are upper limits
method and order                E (eV)         gap (eV)  net moment (μB)  moments (μB)
r2SCAN+EpsX+D4, lowest order    -122544.98676  4.569     0.0              Co +2.68,-2.68,+2.68,-2.68,+2.68,-2.68 Mo |m| 1.06 to 1.16
r2SCAN+EpsX+D4, parallel spins  -122544.88122  4.51      38.0             Co +2.68,+2.68,+2.68,+2.68,+2.68,+2.68 Mo |m| 1.07 to 1.17
HSE06+D4, lowest order          -122378.30086  1.868     0.0              Co +2.63,-2.63,+2.63,-2.63,+2.63,-2.63 Mo |m| 1.03 to 1.13


Starting structure, polymorph S323, as r²SCAN+rVV10 relaxed it
atoms  volume (Å³ an atom)
34     13.028

Our DFT code, linear response in r²SCAN+U, polymorph S323, in a first state, with U in = Co 4.0 eV, Mo 4.0 eV, cell repeated 1×1×1
Crystal: 34 atoms, lattice volume = 442.947 Å³
Co (atom 26 and its equivalents): n₀ = 7.1368, χ₀ = -0.0345 eV⁻¹, χ = -0.0301 eV⁻¹, U = 4.214 eV
Co (atom 27 and its equivalents): n₀ = 7.1368, χ₀ = -0.0343 eV⁻¹, χ = -0.0300 eV⁻¹, U = 4.162 eV
Co (atom 28 and its equivalents): n₀ = 7.1376, χ₀ = -0.0345 eV⁻¹, χ = -0.0301 eV⁻¹, U = 4.148 eV
Mo (atom 29 and its equivalents): n₀ = 3.6670, χ₀ = -0.2391 eV⁻¹, χ = -0.1426 eV⁻¹, U = 2.826 eV
Mo (atom 30 and its equivalents): n₀ = 3.6598, χ₀ = -0.2383 eV⁻¹, χ = -0.1435 eV⁻¹, U = 2.771 eV
Mo (atom 31 and its equivalents): n₀ = 3.7116, χ₀ = -0.2410 eV⁻¹, χ = -0.1423 eV⁻¹, U = 2.875 eV
Mo (atom 32 and its equivalents): n₀ = 3.6847, χ₀ = -0.2347 eV⁻¹, χ = -0.1390 eV⁻¹, U = 2.933 eV
Mo (atom 33 and its equivalents): n₀ = 3.6624, χ₀ = -0.2376 eV⁻¹, χ = -0.1430 eV⁻¹, U = 2.781 eV

Our DFT code, linear response in r²SCAN+U, polymorph S323, in the lowest state of the search below, with U in = Co 4.17 eV, Mo 2.84 eV, cell repeated 1×1×1
Crystal: 34 atoms, lattice volume = 442.947 Å³
Co (atom 26 and its equivalents): n₀ = 7.1334, χ₀ = -0.0337 eV⁻¹, χ = -0.0295 eV⁻¹, U = 4.222 eV
Co (atom 27 and its equivalents): n₀ = 7.1332, χ₀ = -0.0332 eV⁻¹, χ = -0.0291 eV⁻¹, U = 4.179 eV
Co (atom 28 and its equivalents): n₀ = 7.1346, χ₀ = -0.0330 eV⁻¹, χ = -0.0290 eV⁻¹, U = 4.137 eV
Mo (atom 29 and its equivalents): n₀ = 3.7089, χ₀ = -0.2491 eV⁻¹, χ = -0.1462 eV⁻¹, U = 2.821 eV
Mo (atom 30 and its equivalents): n₀ = 3.7021, χ₀ = -0.2484 eV⁻¹, χ = -0.1472 eV⁻¹, U = 2.762 eV
Mo (atom 31 and its equivalents): n₀ = 3.7302, χ₀ = -0.2420 eV⁻¹, χ = -0.1436 eV⁻¹, U = 2.830 eV
Mo (atom 32 and its equivalents): n₀ = 3.7255, χ₀ = -0.2438 eV⁻¹, χ = -0.1422 eV⁻¹, U = 2.933 eV
Mo (atom 33 and its equivalents): n₀ = 3.7044, χ₀ = -0.2472 eV⁻¹, χ = -0.1467 eV⁻¹, U = 2.767 eV

U by element, polymorph S323. The U used comes from the state before the last search, as the mean over that element's sites, and the last column is how far it moves when recalculated in that search's lowest state
element  U used (eV)  from             change (eV)
Co       4.17         linear response  0.01
Mo       2.84         linear response  -0.02

Occupation-matrix control in r²SCAN+U, polymorph S323, Co with 7 electrons: 12 of 12 starts converged (the shell has 10 high-spin fillings), and the lowest 10 are listed
start                            above lowest (eV an ion)  gap (eV)  moments (μB)
↑ z2 xz yz x2-y2 xy, ↓ x2-y2 xy  0.0000                    1.43      Co |m| 2.63 to 2.64 Mo |m| 1.04 to 1.11
↑ z2 xz yz x2-y2 xy, ↓ z2 x2-y2  0.0071                    1.43      Co |m| 2.63 to 2.64 Mo |m| 1.04 to 1.11
↑ z2 xz yz x2-y2 xy, ↓ xz yz     0.1405                    1.46      Co |m| 2.63 to 2.64 Mo |m| 1.04 to 1.11
↑ z2 xz yz x2-y2 xy, ↓ xz xy     0.1830                    1.50      Co |m| 2.63 to 2.64 Mo |m| 1.04 to 1.11
↑ z2 xz yz x2-y2 xy, ↓ yz xy     0.2604                    1.14      Co |m| 2.63 to 2.64 Mo |m| 1.03 to 1.11
↑ z2 xz yz x2-y2 xy, ↓ z2 xy     0.6436                    1.47      Co |m| 2.62 to 2.63 Mo |m| 1.03 to 1.10
↑ z2 xz yz x2-y2 xy, ↓ z2 xz     0.7510                    1.37      Co |m| 2.63 to 2.64 Mo |m| 1.02 to 1.11
↑ z2 xz yz x2-y2 xy, ↓ xz x2-y2  0.7510                    1.37      Co |m| 2.63 to 2.64 Mo |m| 1.02 to 1.11
↑ z2 xz yz x2-y2 xy, ↓ yz x2-y2  0.7570                    1.50      Co |m| 2.62 to 2.64 Mo |m| 1.03 to 1.10
↑ z2 xz yz x2-y2 xy, ↓ z2 yz     0.7571                    1.50      Co |m| 2.62 to 2.64 Mo |m| 1.03 to 1.10

Occupation-matrix control in r²SCAN+U, polymorph S323, Mo with 2 electrons: 12 of 12 starts converged (the shell has 10 high-spin fillings), and the lowest 10 are listed
start               above lowest (eV an ion)  gap (eV)  moments (μB)
↑ yz xy, ↓ none     0.0000                    1.42      Co |m| 2.63 to 2.64 Mo |m| 1.04 to 1.11
↑ xz xy, ↓ none     0.0000                    1.42      Co |m| 2.63 to 2.64 Mo |m| 1.04 to 1.11
↑ z2 xy, ↓ none     0.0000                    1.42      Co |m| 2.63 to 2.64 Mo |m| 1.04 to 1.11
↑ xz yz, ↓ none     0.0002                    1.42      Co |m| 2.63 to 2.64 Mo |m| 1.04 to 1.11
↑ z2 yz, ↓ none     0.0002                    1.42      Co |m| 2.63 to 2.64 Mo |m| 1.04 to 1.11
↑ z2 xz, ↓ none     0.0002                    1.42      Co |m| 2.63 to 2.64 Mo |m| 1.04 to 1.11
↑ yz x2-y2, ↓ none  0.0002                    1.42      Co |m| 2.63 to 2.64 Mo |m| 1.04 to 1.11
↑ xz x2-y2, ↓ none  0.0002                    1.42      Co |m| 2.63 to 2.64 Mo |m| 1.04 to 1.11
↑ z2 x2-y2, ↓ none  0.0002                    1.42      Co |m| 2.63 to 2.64 Mo |m| 1.04 to 1.11
↑ x2-y2 xy, ↓ none  0.1485                    1.34      Co |m| 2.63 to 2.64 Mo |m| 1.03 to 1.11

U-ramping in r²SCAN+U, polymorph S323
share of U  E (eV)        gap (eV)
0           -61296.67245  0.148
0.1         -61295.4585   0.247
0.2         -61294.25904  0.368
0.4         -61291.89821  0.626
0.6         -61289.58242  0.89
0.8         -61287.30741  1.155
1           -61285.07045  1.417

The routes to the ground state at that U, polymorph S323. Each is named for its start, which the run is free to leave. The fillings tried have the nominal charge's count of electrons, or one within an electron of it. Where none of them beat the state that the search began with, an element's lowest filling is that state's
route                          E (eV)        gap (eV)  moments (μB)
lowest of all                  -61285.15953  1.59      Co -2.63,-2.63,-2.63 Mo +1.05,+1.08,+1.01,-1.03,+1.08
each element's lowest filling  -61285.10314  1.425     Co +2.64,+2.63,+2.63 Mo +1.07,+1.11,+1.04,+1.06,+1.11
Our code's search              -61285.15953  1.59      Co -2.63,-2.63,-2.63 Mo +1.05,+1.08,+1.01,-1.03,+1.08
U-ramping                      -61285.07045  1.417     Co +2.64,+2.63,+2.63 Mo +1.07,+1.11,+1.04,+1.06,+1.11

Unlike fillings after relaxation of the cell and atoms in r²SCAN+U+D4, polymorph S323. The spin orders are calculated on filling 1
state      atoms  volume (Å³ an atom)  space group  E (eV)        gap (eV)  moments (μB)
filling 1  34     13.691               P1           -61287.02078  1.488     Co +2.65,+2.64,+2.64 Mo +1.08,+1.11,+1.04,+1.06,+1.11
filling 2  34     13.71                P1           -61287.00201  1.489     Co +2.66,+2.64,+2.64 Mo +1.08,+1.11,+1.04,+1.06,+1.11
filling 3  34     13.583               P1           -61284.7356   1.751     Co +2.65,+2.64,+2.64 Mo +0.01,+0.01,+0.00,+0.00,+0.01

The same in HSE06+D4, polymorph S323
state      E (eV)        gap (eV)  moments (μB)
filling 1  -61188.92481  1.773     Co +2.65,+2.63,+2.64 Mo +1.07,+1.10,+1.04,+1.06,+1.11
filling 2  -61188.90981  1.774     Co +2.65,+2.63,+2.64 Mo +1.07,+1.10,+1.04,+1.06,+1.11
filling 3  -61186.95355  1.914     Co +2.65,+2.63,+2.63 Mo +0.01,+0.01,+0.00,+0.00,+0.01

The primitive cell to which the supercells and wavevectors below refer, and its spins, polymorph S323
a =   7.6627  -0.1106  -0.0505  (Å; length 7.664)
b =  -0.3080   7.9215  -0.1367  (Å; length 7.929)
c =   3.5881   4.1706   7.5753  (Å; length 9.362)
element  fractional position   moment (μB)
Co       0.0182 0.5128 0.0232  +2.65
Co       0.2541 0.2760 0.5081  +2.64
Co       0.7598 0.7682 0.5194  +2.64
Mo       0.9888 0.0213 0.0137  +1.07
Mo       0.7496 0.2643 0.5277  +1.11
Mo       0.5199 0.5167 0.0109  +1.04
Mo       0.4529 0.9177 0.0415  +1.06
Mo       0.2572 0.7734 0.5182  +1.11

Collinear spin orders in r²SCAN+U, polymorph S323: the lowest 14 of 35, each against parallel spins in its own supercell (rows of the matrix on the primitive cell)
supercell    spins             above parallel (meV a primitive cell)  gap (eV)
100/020/001  uudddddudduuuuud  -51.600                                1.62
100/010/001  uuudddud          -50.964                                1.63
100/020/001  uudddududduuudud  -49.972                                1.64
100/020/001  uuudddduddduuuud  -49.015                                1.62
110/020/001  uuduududududdudu  -44.948                                1.67
100/010/001  uudududu          -44.850                                1.65
110/020/001  uuuuuduudddddudu  -43.598                                1.64
100/010/001  uuuudddu          -41.126                                1.57
100/010/001  ududuuud          -40.502                                1.57
100/010/001  uduuddud          -38.274                                1.63
100/010/001  udduuudd          -38.039                                1.65
100/010/001  uuuuuudu          -33.027                                1.64
110/020/001  uuuuudduddddduud  -32.218                                1.60
110/020/001  ududuuuddududddu  -31.248                                1.63



Our DFT code, HSE06, polymorph S323, the lowest order, run in supercell 100/020/001
Crystal: 68 atoms, lattice volume = 930.965 Å³
Magnetization: 0.0000 μB (303.0000 up, 303.0000 down)
Absolute magnetization: 37.6996 μB (∫|ρ↑−ρ↓|, with the PAW one-centre terms)
E sigma→0 (E₀):  -122370.908214 eV

Our DFT code, HSE06, polymorph S323, a rival (uuudddud in 100/010/001), run in supercell 100/020/001
Crystal: 68 atoms, lattice volume = 930.965 Å³
Magnetization: 6.0000 μB (306.0000 up, 300.0000 down)
Absolute magnetization: 37.4238 μB (∫|ρ↑−ρ↓|, with the PAW one-centre terms)
E sigma→0 (E₀):  -122370.922080 eV

That rival above the lowest order, polymorph S323. It is the closest among the orders that fit one supercell with the lowest, kept their moments before the hybrid and differ from it in the fitted pairs' alignments. The hybrid's difference is rounded to a hundredth of a meV
functional  meV a primitive cell
r²SCAN+U    0.637
HSE06       -6.930



The lowest order after its own relaxation in r²SCAN+U+D4, polymorph S323. A supercell has its own k-mesh, so this energy doesn't compare with the primitive cell's
state         atoms  volume (Å³ an atom)  space group  E (eV)         gap (eV)  moments (μB)
lowest order  68     13.653               P1           -122574.15536  1.609     Co +2.65,+2.63,-2.64,-2.65,-2.63,+2.64 Mo |m| 1.02 to 1.09



Our DFT code, the lowest of the runs with spin–orbit coupling, polymorph S323. Fully relativistic potentials give this energy a zero of its own.
  R²SCAN+U gives a shell that isn't half full too little orbital moment, in an f shell by several times, so its orbital and total
  moments here are unreliable
Magnetization: |M| = 0.0000 μB,  M = (-0.0000, -0.0000, +0.0000) μB
E sigma→0 (E₀):  -122502.827247 eV
--- Hubbard shell moments (per corrected site; Tr N in electrons; μ in μ_B) ---
  shell 0 (Co): Tr N=7.1306  μ_S=(+0.0002, +2.0002, +2.0004)  μ_L=(-0.0035, +0.0617, +0.0702)  μ=(-0.0033, +2.0619, +2.0706)
  shell 1 (Co): Tr N=7.1319  μ_S=(+0.0003, +2.0016, +2.0018)  μ_L=(+0.0016, +0.0658, +0.0761)  μ=(+0.0018, +2.0674, +2.0779)
  shell 2 (Co): Tr N=7.1314  μ_S=(-0.0002, -2.0022, -2.0025)  μ_L=(-0.0042, -0.0643, -0.0721)  μ=(-0.0043, -2.0664, -2.0746)
  shell 3 (Mo): Tr N=3.7060  μ_S=(+0.0006, -1.2376, -1.2368)  μ_L=(-0.0245, +0.1007, +0.0929)  μ=(-0.0239, -1.1369, -1.1439)
  shell 4 (Mo): Tr N=3.7003  μ_S=(-0.0010, -1.2307, -1.2273)  μ_L=(+0.0204, +0.1039, +0.0084)  μ=(+0.0193, -1.1268, -1.2189)
  (the other shells' lines are left out)

Our DFT code, high-frequency dielectric response in HSE06, polymorph S323
The run left the spins that it started with, so it sets no share of exact exchange, and the final method is HSE06+D4.

On the structure relaxed in HSE06+D4, polymorph S323 (68 atoms, P1, 13.883 Å³ an atom). The gaps are between the points of a coarse k-mesh, and so are upper limits
method and order          E (eV)         gap (eV)  net moment (μB)  moments (μB)
HSE06+D4, lowest order    -122378.30847  1.888     0.0              Co +2.64,+2.62,-2.63,-2.64,-2.62,+2.63 Mo |m| 0.99 to 1.07
HSE06+D4, parallel spins  -122378.08402  1.826     38.0             Co +2.65,+2.62,+2.63,+2.65,+2.62,+2.63 Mo |m| 1.01 to 1.09


Starting structure, polymorph S38, as r²SCAN+rVV10 relaxed it
atoms  volume (Å³ an atom)
34     12.778

Our DFT code, linear response in r²SCAN+U, polymorph S38, in a first state, with U in = Co 4.0 eV, Mo 4.0 eV, cell repeated 1×1×1
Crystal: 34 atoms, lattice volume = 434.460 Å³
Co (atom 26 and its equivalents): n₀ = 7.1380, χ₀ = -0.0357 eV⁻¹, χ = -0.0310 eV⁻¹, U = 4.266 eV
Co (atom 28 and its equivalents): n₀ = 7.1269, χ₀ = -0.0327 eV⁻¹, χ = -0.0288 eV⁻¹, U = 4.165 eV
Mo (atom 29 and its equivalents): n₀ = 3.6924, χ₀ = -0.2412 eV⁻¹, χ = -0.1430 eV⁻¹, U = 2.843 eV
Mo (atom 30 and its equivalents): n₀ = 3.6703, χ₀ = -0.2343 eV⁻¹, χ = -0.1405 eV⁻¹, U = 2.844 eV
Mo (atom 32 and its equivalents): n₀ = 3.6705, χ₀ = -0.2334 eV⁻¹, χ = -0.1398 eV⁻¹, U = 2.868 eV
Mo (atom 33 and its equivalents): n₀ = 3.6464, χ₀ = -0.2335 eV⁻¹, χ = -0.1415 eV⁻¹, U = 2.780 eV

Our DFT code, linear response in r²SCAN+U, polymorph S38, in the lowest state of the search below, with U in = Co 4.23 eV, Mo 2.84 eV, cell repeated 1×1×1
Crystal: 34 atoms, lattice volume = 434.460 Å³
Co (atom 26 and its equivalents): n₀ = 7.1352, χ₀ = -0.0350 eV⁻¹, χ = -0.0304 eV⁻¹, U = 4.268 eV
Co (atom 28 and its equivalents): n₀ = 7.1244, χ₀ = -0.0321 eV⁻¹, χ = -0.0283 eV⁻¹, U = 4.165 eV
Mo (atom 29 and its equivalents): n₀ = 3.7335, χ₀ = -0.2515 eV⁻¹, χ = -0.1467 eV⁻¹, U = 2.839 eV
Mo (atom 30 and its equivalents): n₀ = 3.7100, χ₀ = -0.2428 eV⁻¹, χ = -0.1438 eV⁻¹, U = 2.829 eV
Mo (atom 32 and its equivalents): n₀ = 3.7125, χ₀ = -0.2436 eV⁻¹, χ = -0.1433 eV⁻¹, U = 2.871 eV
Mo (atom 33 and its equivalents): n₀ = 3.6869, χ₀ = -0.2420 eV⁻¹, χ = -0.1449 eV⁻¹, U = 2.763 eV

U by element, polymorph S38. The U used comes from the state before the last search, as the mean over that element's sites, and the last column is how far it moves when recalculated in that search's lowest state
element  U used (eV)  from             change (eV)
Co       4.23         linear response  0.0
Mo       2.84         linear response  -0.01

Occupation-matrix control in r²SCAN+U, polymorph S38, Co with 7 electrons: 12 of 12 starts converged (the shell has 10 high-spin fillings), and the lowest 10 are listed
start                            above lowest (eV an ion)  gap (eV)  moments (μB)
↑ z2 xz yz x2-y2 xy, ↓ x2-y2 xy  0.0000                    1.50      Co |m| 2.64 to 2.64 Mo |m| 1.08 to 1.19
↑ z2 xz yz x2-y2 xy, ↓ xz yz     0.1604                    1.49      Co |m| 2.63 to 2.64 Mo |m| 1.08 to 1.19
↑ z2 xz yz x2-y2 xy, ↓ xz xy     0.2935                    1.56      Co |m| 2.63 to 2.64 Mo |m| 1.08 to 1.19
↑ z2 xz yz x2-y2 xy, ↓ yz xy     0.3195                    1.31      Co |m| 2.63 to 2.64 Mo |m| 1.08 to 1.19
↑ z2 xz yz x2-y2 xy, ↓ yz x2-y2  0.6081                    1.58      Co |m| 2.64 to 2.64 Mo |m| 1.07 to 1.19
↑ z2 xz yz x2-y2 xy, ↓ z2 yz     0.6084                    1.58      Co |m| 2.64 to 2.64 Mo |m| 1.07 to 1.19
↑ z2 xz yz x2-y2 xy, ↓ xz x2-y2  0.6303                    1.47      Co |m| 2.64 to 2.64 Mo |m| 1.07 to 1.17
↑ z2 xz yz x2-y2 xy, ↓ z2 xz     0.6303                    1.47      Co |m| 2.64 to 2.64 Mo |m| 1.07 to 1.17
↑ z2 xz yz x2-y2 xy, ↓ z2 xy     0.7701                    1.63      Co |m| 2.63 to 2.64 Mo |m| 1.07 to 1.18
↑ xz yz x2-y2 xy, ↓ xz yz xy     0.9973                    1.70      Co |m| 0.89 to 0.89 Mo |m| 1.08 to 1.17

Occupation-matrix control in r²SCAN+U, polymorph S38, Mo with 2 electrons: 12 of 12 starts converged (the shell has 10 high-spin fillings), and the lowest 10 are listed
start               above lowest (eV an ion)  gap (eV)  moments (μB)
↑ xz yz, ↓ none     0.0000                    1.50      Co |m| 2.64 to 2.64 Mo |m| 1.08 to 1.19
↑ yz x2-y2, ↓ none  0.0000                    1.50      Co |m| 2.64 to 2.64 Mo |m| 1.08 to 1.19
↑ xz x2-y2, ↓ none  0.0000                    1.50      Co |m| 2.64 to 2.64 Mo |m| 1.08 to 1.19
↑ z2 yz, ↓ none     0.0000                    1.50      Co |m| 2.64 to 2.64 Mo |m| 1.08 to 1.19
↑ z2 xz, ↓ none     0.0000                    1.50      Co |m| 2.64 to 2.64 Mo |m| 1.08 to 1.19
↑ z2 x2-y2, ↓ none  0.0000                    1.50      Co |m| 2.64 to 2.64 Mo |m| 1.08 to 1.19
↑ xz xy, ↓ none     0.1933                    0.85      Co |m| 2.64 to 2.64 Mo |m| 1.08 to 1.19
↑ x2-y2 xy, ↓ none  0.1933                    0.85      Co |m| 2.64 to 2.64 Mo |m| 1.08 to 1.19
↑ z2 xy, ↓ none     0.1933                    0.85      Co |m| 2.64 to 2.64 Mo |m| 1.08 to 1.19
↑ yz xy, ↓ none     0.2501                    0.80      F |m| 0.01 to 0.10 Co |m| 2.64 to 2.64 Mo |m| 1.07 to 1.19

U-ramping in r²SCAN+U, polymorph S38
share of U  E (eV)        gap (eV)
0           -61296.92188  0.229
0.1         -61295.70173  0.353
0.2         -61294.49549  0.477
0.4         -61292.12167  0.733
0.6         -61289.79465  0.994
0.8         -61287.51012  1.251
1           -61285.265    1.503

The routes to the ground state at that U, polymorph S38. Each is named for its start, which the run is free to leave. The fillings tried have the nominal charge's count of electrons, or one within an electron of it. Where none of them beat the state that the search began with, an element's lowest filling is that state's
route                          E (eV)        gap (eV)  moments (μB)
lowest of all                  -61285.29672  1.498     Co +2.64,+2.64,+2.64 Mo -1.06,+1.16,-1.06,-1.09,-1.14
each element's lowest filling  -61285.26538  1.503     Co +2.64,+2.64,+2.64 Mo +1.08,+1.18,+1.08,+1.11,+1.19
Our code's search              -61285.29672  1.498     Co +2.64,+2.64,+2.64 Mo -1.06,+1.16,-1.06,-1.09,-1.14
U-ramping                      -61285.265    1.503     Co +2.64,+2.64,+2.64 Mo +1.08,+1.18,+1.08,+1.11,+1.19

Unlike fillings after relaxation of the cell and atoms in r²SCAN+U+D4, polymorph S38. The spin orders are calculated on filling 1
state      atoms  volume (Å³ an atom)  space group  E (eV)        gap (eV)  moments (μB)
filling 1  34     13.136               Cm           -61287.17618  1.532     Co +2.66,+2.66,+2.65 Mo +1.08,+1.18,+1.08,+1.11,+1.19
filling 2  34     13.093               Cm           -61284.90267  1.699     Co +2.66,+2.66,+2.65 Mo +0.01,+0.01,+0.01,+0.00,+0.02
filling 3  34     13.119               Cm           -61286.74484  1.526     Co +2.65,+2.65,+2.67 Mo +1.08,+1.18,+1.08,+1.11,+1.19

The same in HSE06+D4, polymorph S38
state      E (eV)        gap (eV)  moments (μB)
filling 1  -61188.96973  1.797     Co +2.65,+2.65,+2.65 Mo +1.07,+1.17,+1.07,+1.10,+1.18
filling 3  -61188.89904  1.802     Co +2.64,+2.64,+2.67 Mo +1.07,+1.18,+1.07,+1.11,+1.19
filling 2  -61187.02332  1.795     Co +2.65,+2.65,+2.64 Mo +0.01,+0.01,+0.01,+0.00,+0.02

The primitive cell to which the supercells and wavevectors below refer, and its spins, polymorph S38
a =   4.9823  -5.8248  -0.0076  (Å; length 7.665)
b =   4.9815   5.8242  -0.0085  (Å; length 7.664)
c =  -0.0862  -0.0005   7.6958  (Å; length 7.696)
element  fractional position   moment (μB)
Co       0.6322 0.0735 0.4051  +2.66
Co       0.0735 0.6329 0.4080  +2.66
Co       0.5562 0.5573 0.9028  +2.65
Mo       0.6327 0.0750 0.9035  +1.08
Mo       0.1486 0.1487 0.3986  +1.18
Mo       0.0742 0.6335 0.9064  +1.08
Mo       0.1504 0.1513 0.9040  +1.11
Mo       0.5584 0.5583 0.4000  +1.19

Collinear spin orders in r²SCAN+U, polymorph S38: the lowest 14 of 33, each against parallel spins in its own supercell (rows of the matrix on the primitive cell)
supercell    spins             above parallel (meV a primitive cell)  gap (eV)
100/020/001  uddudduuduuduudd  -33.003                                1.56
100/020/001  uddduududuuuddud  -32.980                                1.55
100/010/001  uududuud          -31.522                                1.56
100/010/001  uuudddud          -31.333                                1.55
100/010/001  ududduud          -30.994                                1.55
100/010/001  uuuudduu          -30.882                                1.56
100/010/001  uduuuddd          -30.710                                1.55
100/010/001  uudduddu          -29.353                                1.52
100/020/001  ddudduuuuuduuddd  -23.170                                1.59
100/010/001  uuduuudu          -22.279                                1.51
100/010/001  uuduuudd          -21.336                                1.57
100/010/001  uudddddu          -19.291                                1.52
100/010/001  uuuddddd          -19.000                                1.53
100/020/001  uuuduududdduddud  -18.716                                1.55



Our DFT code, HSE06, polymorph S38, the lowest order, run in supercell 100/020/001
Crystal: 68 atoms, lattice volume = 893.223 Å³
Magnetization: 0.0000 μB (303.0000 up, 303.0000 down)
Absolute magnetization: 37.9095 μB (∫|ρ↑−ρ↓|, with the PAW one-centre terms)
E sigma→0 (E₀):  -122370.613433 eV

Our DFT code, HSE06, polymorph S38, a rival (uddduududuuuddud in 100/020/001), run in supercell 100/020/001
Crystal: 68 atoms, lattice volume = 893.223 Å³
Magnetization: 0.0000 μB (303.0000 up, 303.0000 down)
Absolute magnetization: 37.9101 μB (∫|ρ↑−ρ↓|, with the PAW one-centre terms)
E sigma→0 (E₀):  -122370.613833 eV

That rival above the lowest order, polymorph S38. It is the closest among the orders that fit one supercell with the lowest, kept their moments before the hybrid and differ from it in the fitted pairs' alignments. The hybrid's difference is rounded to a hundredth of a meV
functional  meV a primitive cell
r²SCAN+U    0.023
HSE06       -0.200

No Monte Carlo for polymorph S38, as the fit doesn't determine the couplings: it misses an order that is left out by over two fifths of the rms energy
range of the orders' energies, a spin, over k_B (K): 61.7

The lowest order after its own relaxation in r²SCAN+U+D4, polymorph S38. A supercell has its own k-mesh, so this energy doesn't compare with the primitive cell's
state         atoms  volume (Å³ an atom)  space group  E (eV)         gap (eV)  moments (μB)
lowest order  68     13.102               P1           -122574.43837  1.56      Co +2.66,-2.66,-2.65,-2.66,+2.66,+2.65 Mo |m| 1.07 to 1.15



Our DFT code, the lowest of the runs with spin–orbit coupling, polymorph S38. Fully relativistic potentials give this energy a zero of its own.
  R²SCAN+U gives a shell that isn't half full too little orbital moment, in an f shell by several times, so its orbital and total
  moments here are unreliable
Magnetization: |M| = 0.0000 μB,  M = (+0.0000, -0.0000, -0.0000) μB
E sigma→0 (E₀):  -122502.977991 eV
--- Hubbard shell moments (per corrected site; Tr N in electrons; μ in μ_B) ---
  shell 0 (Co): Tr N=7.1311  μ_S=(+2.0009, +2.0013, -0.0001)  μ_L=(+0.0727, +0.0725, -0.0018)  μ=(+2.0736, +2.0738, -0.0019)
  shell 1 (Co): Tr N=7.1312  μ_S=(-2.0012, -2.0011, -0.0000)  μ_L=(-0.0702, -0.0699, -0.0006)  μ=(-2.0714, -2.0710, -0.0006)
  shell 2 (Co): Tr N=7.1230  μ_S=(-2.0064, -2.0066, +0.0003)  μ_L=(-0.0670, -0.0673, -0.0003)  μ=(-2.0734, -2.0739, +0.0000)
  shell 3 (Mo): Tr N=3.7257  μ_S=(+1.2537, +1.2534, +0.0000)  μ_L=(-0.0890, -0.0954, -0.0024)  μ=(+1.1647, +1.1580, -0.0024)
  shell 4 (Mo): Tr N=3.7082  μ_S=(-1.2422, -1.2425, -0.0005)  μ_L=(+0.0638, +0.0717, -0.0169)  μ=(-1.1783, -1.1707, -0.0174)
  (the other shells' lines are left out)

Our DFT code, high-frequency dielectric tensor by linear response in HSE06, polymorph S38, and the hybrid's share of exact exchange
  2.668    0.000    0.010
  0.000    2.680    0.000
  0.010    0.000    2.519
3 / trace = 3 / 7.867 = 0.381

On the structure relaxed in r2SCAN+EpsX+D4, polymorph S38 (68 atoms, P1, 12.89 Å³ an atom). The gaps are between the points of a coarse k-mesh, and so are upper limits
method and order                E (eV)         gap (eV)  net moment (μB)  moments (μB)
r2SCAN+EpsX+D4, lowest order    -122544.54981  4.515     0.0              Co +2.69,-2.69,-2.68,-2.69,+2.69,+2.68 Mo |m| 1.06 to 1.15
r2SCAN+EpsX+D4, parallel spins  -122544.42429  4.52      38.0             Co +2.69,+2.69,+2.68,+2.69,+2.69,+2.68 Mo |m| 1.06 to 1.17
HSE06+D4, lowest order          -122378.16737  1.812     0.0              Co +2.64,-2.64,-2.63,-2.64,+2.64,+2.63 Mo |m| 1.04 to 1.12

